# Tests for magnetic moments: MnV3Pd2F21

The nominal charges in MnV3Pd2F21 are Mn +2, V +5, Pd +2 and F -1.

Our DFT code, spin-polarised r²SCAN+U with U in eV of Mn 4.94, Pd 2.74, V 5.7, polymorph F1 (state F1-2), seeded moments: free atoms (some lines and columns)
Crystal: 54 atoms, lattice volume = 761.872 Å³
Starting moments: Σ|m| = 19.85 μB on 8 of 54 sites
SCF iter   1: F=-86468.415285 eV  dr2=8.76e2  M=7.071 μB ∫|m|=10.048 μB
SCF iter   2: F=-87214.676162 eV  dr2=4.07e1  M=12.000 μB ∫|m|=13.900 μB
SCF iter  10: F=-87242.860293 eV  dr2=2.23e-2  M=12.000 μB ∫|m|=12.960 μB
SCF iter  18: F=-87242.869580 eV  dr2=4.91e-6  M=12.000 μB ∫|m|=12.888 μB
SCF converged after 18 iterations
Magnetization: 12.0000 μB (243.0000 up, 231.0000 down)
Absolute magnetization: 12.9082 μB (∫|ρ↑−ρ↓|, with the PAW one-centre terms)
E sigma→0 (E₀):  -87242.869580 eV

Our DFT code, spin-polarised r²SCAN+U with U in eV of Mn 4.94, Pd 2.74, V 5.7, polymorph F1 (state F1-2), seeded moments: nominal charges (some lines and columns)
Crystal: 54 atoms, lattice volume = 761.872 Å³
Starting moments: Σ|m| = 17.1 μB on 6 of 54 sites
SCF iter   1: dr2=8.02e2  M=6.946 μB ∫|m|=7.989 μB
SCF iter   2: dr2=6.55e1  M=12.000 μB ∫|m|=12.799 μB
SCF iter  20: F=-87241.450023 eV  dr2=6.56e-1  M=14.000 μB ∫|m|=15.045 μB
SCF iter  39: F=-87241.964861 eV  dr2=5.11e-6  M=14.000 μB ∫|m|=15.111 μB
SCF converged after 39 iterations
Magnetization: 14.0000 μB (244.0000 up, 230.0000 down)
Absolute magnetization: 15.1355 μB (∫|ρ↑−ρ↓|, with the PAW one-centre terms)
E sigma→0 (E₀):  -87241.964135 eV

Our DFT code, spin-polarised r²SCAN+U with U in eV of Mn 4.94, Pd 2.74, V 5.7, polymorph F1 (state F1-2), seeded moments: last state (some lines and columns)
Crystal: 54 atoms, lattice volume = 761.872 Å³
Starting moments: Σ|m| = 11.39 μB on 5 of 54 sites
SCF iter   1: dr2=1.08e3  M=5.219 μB ∫|m|=6.618 μB
SCF iter   2: dr2=8.51e1  M=10.627 μB ∫|m|=11.672 μB
SCF iter   9: dr2=2.95e-1  M=12.000 μB ∫|m|=12.855 μB
SCF iter  16: F=-87242.869654 eV  dr2=9.13e-6  M=12.000 μB ∫|m|=12.889 μB
SCF converged after 16 iterations
Magnetization: 12.0000 μB (243.0000 up, 231.0000 down)
Absolute magnetization: 12.9088 μB (∫|ρ↑−ρ↓|, with the PAW one-centre terms)
E sigma→0 (E₀):  -87242.869654 eV

Our DFT code, spin-polarised r²SCAN+U with U in eV of Mn 5.21, Pd 3.44, V 5.7, polymorph S272, seeded moments: free atoms (some lines and columns)
Crystal: 27 atoms, lattice volume = 368.511 Å³
Starting moments: Σ|m| = 9.86 μB on 4 of 27 sites
SCF iter   1: F=-43229.891965 eV  dr2=4.37e2  M=4.945 μB ∫|m|=5.948 μB
SCF iter   2: F=-43597.927736 eV  dr2=3.39e1  M=5.060 μB ∫|m|=6.459 μB
SCF iter  17: F=-43620.228000 eV  dr2=1.05e-3  M=5.000 μB ∫|m|=5.381 μB
SCF iter  32: F=-43620.270342 eV  dr2=2.51e-6  M=5.000 μB ∫|m|=5.404 μB
SCF converged after 32 iterations
Magnetization: 5.0000 μB (121.0000 up, 116.0000 down)
Absolute magnetization: 5.4132 μB (∫|ρ↑−ρ↓|, with the PAW one-centre terms)
E sigma→0 (E₀):  -43620.270342 eV

Our DFT code, spin-polarised r²SCAN+U with U in eV of Mn 5.21, Pd 3.44, V 5.7, polymorph S272, seeded moments: nominal charges (some lines and columns)
Crystal: 27 atoms, lattice volume = 368.511 Å³
Starting moments: Σ|m| = 8.55 μB on 3 of 27 sites
SCF iter   1: dr2=3.47e2  M=5.268 μB ∫|m|=5.988 μB
SCF iter   2: dr2=3.44e1  M=6.436 μB ∫|m|=6.890 μB
SCF iter  13: F=-43614.865158 eV  dr2=6.00e0  M=9.000 μB ∫|m|=9.717 μB
SCF iter  24: F=-43619.599790 eV  dr2=3.85e-6  M=7.000 μB ∫|m|=8.018 μB
SCF converged after 24 iterations
Magnetization: 7.0000 μB (122.0000 up, 115.0000 down)
Absolute magnetization: 8.0351 μB (∫|ρ↑−ρ↓|, with the PAW one-centre terms)
E sigma→0 (E₀):  -43619.595331 eV

Our DFT code, spin-polarised r²SCAN+U with U in eV of Mn 5.21, Pd 3.44, V 5.7, polymorph S272, seeded moments: last state (some lines and columns)
Crystal: 27 atoms, lattice volume = 368.511 Å³
Starting moments: Σ|m| = 4.89 μB on 2 of 27 sites
SCF iter   1: dr2=5.49e2  M=3.289 μB ∫|m|=4.139 μB
SCF iter   2: dr2=5.93e1  M=3.992 μB ∫|m|=4.668 μB
SCF iter   9: dr2=1.51e-2  M=5.000 μB ∫|m|=5.405 μB
SCF iter  16: F=-43620.270415 eV  dr2=1.39e-5  M=5.000 μB ∫|m|=5.406 μB
SCF converged after 16 iterations
Magnetization: 5.0000 μB (121.0000 up, 116.0000 down)
Absolute magnetization: 5.4156 μB (∫|ρ↑−ρ↓|, with the PAW one-centre terms)
E sigma→0 (E₀):  -43620.270415 eV

Our DFT code, spin-polarised r²SCAN+U with U in eV of Mn 5.06, Pd 2.12, V 5.66, polymorph S401, seeded moments: free atoms (some lines and columns)
Crystal: 27 atoms, lattice volume = 358.720 Å³
Starting moments: Σ|m| = 9.72 μB on 4 of 27 sites
SCF iter   1: F=-42857.448396 eV  dr2=8.37e2  M=1.591 μB ∫|m|=3.062 μB
SCF iter   2: F=-43594.548105 eV  dr2=3.77e1  M=7.000 μB ∫|m|=7.456 μB
SCF iter  13: F=-43621.538560 eV  dr2=5.73e-4  M=7.000 μB ∫|m|=7.649 μB
SCF iter  24: F=-43621.535406 eV  dr2=3.50e-6  M=7.000 μB ∫|m|=7.705 μB
SCF converged after 24 iterations
Magnetization: 7.0000 μB (122.0000 up, 115.0000 down)
Absolute magnetization: 7.7161 μB (∫|ρ↑−ρ↓|, with the PAW one-centre terms)
E sigma→0 (E₀):  -43621.535406 eV

Our DFT code, spin-polarised r²SCAN+U with U in eV of Mn 5.06, Pd 2.12, V 5.66, polymorph S401, seeded moments: nominal charges (some lines and columns)
Crystal: 27 atoms, lattice volume = 358.720 Å³
Starting moments: Σ|m| = 8.55 μB on 3 of 27 sites
SCF iter   1: dr2=7.34e2  M=1.899 μB ∫|m|=2.912 μB
SCF iter   2: dr2=3.66e1  M=7.000 μB ∫|m|=7.205 μB
SCF iter  13: F=-43621.291838 eV  dr2=1.16e-1  M=7.000 μB ∫|m|=9.297 μB
SCF iter  24: F=-43621.357602 eV  dr2=7.03e-6  M=7.000 μB ∫|m|=9.309 μB
SCF converged after 24 iterations
Magnetization: 7.0000 μB (122.0000 up, 115.0000 down)
Absolute magnetization: 9.3132 μB (∫|ρ↑−ρ↓|, with the PAW one-centre terms)
E sigma→0 (E₀):  -43621.357602 eV

Our DFT code, spin-polarised r²SCAN+U with U in eV of Mn 5.06, Pd 2.12, V 5.66, polymorph S401, seeded moments: last state (some lines and columns)
Crystal: 27 atoms, lattice volume = 358.720 Å³
Starting moments: Σ|m| = 6.48 μB on 3 of 27 sites
SCF iter   1: dr2=8.83e2  M=1.626 μB ∫|m|=3.272 μB
SCF iter   2: dr2=3.11e1  M=7.000 μB ∫|m|=7.243 μB
SCF iter  10: F=-43621.533547 eV  dr2=4.40e-3  M=7.000 μB ∫|m|=7.696 μB
SCF iter  19: F=-43621.535497 eV  dr2=7.81e-6  M=7.000 μB ∫|m|=7.717 μB
SCF converged after 19 iterations
Magnetization: 7.0000 μB (122.0000 up, 115.0000 down)
Absolute magnetization: 7.7277 μB (∫|ρ↑−ρ↓|, with the PAW one-centre terms)
E sigma→0 (E₀):  -43621.535497 eV

Our DFT code, spin-polarised r²SCAN+U with U in eV of Mn 4.98, Pd 3.17, V 5.7, polymorph F2 (state F2-2), seeded moments: free atoms (some lines and columns)
Crystal: 54 atoms, lattice volume = 755.500 Å³
Starting moments: Σ|m| = 19.75 μB on 8 of 54 sites
SCF iter   1: F=-86405.449156 eV  dr2=9.42e2  M=6.578 μB ∫|m|=9.363 μB
SCF iter   2: F=-87209.406279 eV  dr2=4.52e1  M=10.000 μB ∫|m|=12.302 μB
SCF iter  16: F=-87241.415620 eV  dr2=5.84e-4  M=10.001 μB ∫|m|=11.295 μB
SCF iter  30: F=-87241.403333 eV  dr2=2.43e-6  M=10.002 μB ∫|m|=11.364 μB
SCF converged after 30 iterations
Magnetization: 10.0023 μB (242.0011 up, 231.9989 down)
Absolute magnetization: 11.3853 μB (∫|ρ↑−ρ↓|, with the PAW one-centre terms)
E sigma→0 (E₀):  -87241.401438 eV

Our DFT code, spin-polarised r²SCAN+U with U in eV of Mn 4.98, Pd 3.17, V 5.7, polymorph F2 (state F2-2), seeded moments: nominal charges (some lines and columns)
Crystal: 54 atoms, lattice volume = 755.500 Å³
Starting moments: Σ|m| = 17.1 μB on 6 of 54 sites
SCF iter   1: dr2=9.16e2  M=6.145 μB ∫|m|=7.509 μB
SCF iter   2: dr2=7.90e1  M=11.602 μB ∫|m|=12.751 μB
SCF iter  10: F=-87117.334735 eV  dr2=1.39e2  M=15.959 μB ∫|m|=19.129 μB
SCF iter  18: F=-87239.934934 eV  dr2=4.71e-6  M=14.671 μB ∫|m|=17.669 μB
SCF converged after 18 iterations
Magnetization: 14.6708 μB (244.3354 up, 229.6646 down)
Absolute magnetization: 17.6831 μB (∫|ρ↑−ρ↓|, with the PAW one-centre terms)
E sigma→0 (E₀):  -87239.922953 eV

Our DFT code, spin-polarised r²SCAN+U with U in eV of Mn 4.98, Pd 3.17, V 5.7, polymorph F2 (state F2-2), seeded moments: last state (some lines and columns)
Crystal: 54 atoms, lattice volume = 755.500 Å³
Starting moments: Σ|m| = 9.9 μB on 4 of 54 sites
SCF iter   1: dr2=1.17e3  M=2.403 μB ∫|m|=4.428 μB
SCF iter   2: dr2=1.01e2  M=7.536 μB ∫|m|=9.871 μB
SCF iter  12: F=-87241.414383 eV  dr2=3.70e-2  M=10.001 μB ∫|m|=11.624 μB
SCF iter  22: F=-87241.439772 eV  dr2=5.09e-6  M=10.010 μB ∫|m|=11.660 μB
SCF converged after 22 iterations
Magnetization: 10.0095 μB (242.0048 up, 231.9952 down)
Absolute magnetization: 11.6902 μB (∫|ρ↑−ρ↓|, with the PAW one-centre terms)
E sigma→0 (E₀):  -87241.438725 eV

Our DFT code, spin-polarised r²SCAN+U with U in eV of Mn 4.97, Pd 3.1, V 5.67, polymorph F3 (state F3-1), seeded moments: free atoms (some lines and columns)
Crystal: 54 atoms, lattice volume = 776.050 Å³
Starting moments: Σ|m| = 19.81 μB on 8 of 54 sites
SCF iter   1: F=-86395.274182 eV  dr2=9.63e2  M=6.099 μB ∫|m|=8.529 μB
SCF iter   2: F=-87199.093626 eV  dr2=5.95e1  M=10.000 μB ∫|m|=12.387 μB
SCF iter  15: F=-87241.924327 eV  dr2=3.20e-4  M=10.000 μB ∫|m|=11.236 μB
SCF iter  28: F=-87241.927311 eV  dr2=2.02e-6  M=10.000 μB ∫|m|=11.255 μB
SCF converged after 28 iterations
Magnetization: 10.0000 μB (242.0000 up, 232.0000 down)
Absolute magnetization: 11.2843 μB (∫|ρ↑−ρ↓|, with the PAW one-centre terms)
E sigma→0 (E₀):  -87241.927311 eV

Our DFT code, spin-polarised r²SCAN+U with U in eV of Mn 4.97, Pd 3.1, V 5.67, polymorph F3 (state F3-1), seeded moments: nominal charges (some lines and columns)
Crystal: 54 atoms, lattice volume = 776.050 Å³
Starting moments: Σ|m| = 17.1 μB on 6 of 54 sites
SCF iter   1: dr2=8.32e2  M=6.319 μB ∫|m|=6.869 μB
SCF iter   2: dr2=6.79e1  M=11.277 μB ∫|m|=12.358 μB
SCF iter  35: F=-87238.934501 eV  dr2=8.69e-4  M=18.000 μB ∫|m|=18.926 μB
SCF iter  69: F=-87238.935148 eV  dr2=2.60e-5  M=18.000 μB ∫|m|=18.875 μB
SCF converged after 69 iterations
Magnetization: 18.0000 μB (246.0000 up, 228.0000 down)
Absolute magnetization: 18.8921 μB (∫|ρ↑−ρ↓|, with the PAW one-centre terms)
E sigma→0 (E₀):  -87238.933517 eV

Our DFT code, spin-polarised r²SCAN+U with U in eV of Mn 4.97, Pd 3.1, V 5.67, polymorph F3 (state F3-1), seeded moments: last state (some lines and columns)
Crystal: 54 atoms, lattice volume = 776.050 Å³
Starting moments: Σ|m| = 9.76 μB on 4 of 54 sites
SCF iter   1: dr2=1.10e3  M=2.200 μB ∫|m|=4.130 μB
SCF iter   2: dr2=9.87e1  M=8.006 μB ∫|m|=9.574 μB
SCF iter   9: dr2=2.46e-1  M=10.000 μB ∫|m|=11.244 μB
SCF iter  17: F=-87241.926605 eV  dr2=3.69e-6  M=10.000 μB ∫|m|=11.322 μB
SCF converged after 17 iterations
Magnetization: 10.0000 μB (242.0000 up, 232.0000 down)
Absolute magnetization: 11.3489 μB (∫|ρ↑−ρ↓|, with the PAW one-centre terms)
E sigma→0 (E₀):  -87241.926605 eV

Our DFT code, spin-polarised r²SCAN+U with U in eV of Mn 4.97, Pd 3.07, V 5.68, polymorph S144, seeded moments: free atoms (some lines and columns)
Crystal: 54 atoms, lattice volume = 793.348 Å³
Starting moments: Σ|m| = 19.79 μB on 8 of 54 sites
SCF iter   1: F=-86360.550618 eV  dr2=9.99e2  M=7.027 μB ∫|m|=9.153 μB
SCF iter   2: F=-87192.240873 eV  dr2=6.80e1  M=10.000 μB ∫|m|=12.476 μB
SCF iter  11: F=-87241.852980 eV  dr2=9.58e-3  M=10.000 μB ∫|m|=11.370 μB
SCF iter  21: F=-87241.870234 eV  dr2=3.00e-6  M=10.000 μB ∫|m|=11.208 μB
SCF converged after 21 iterations
Magnetization: 10.0000 μB (242.0000 up, 232.0000 down)
Absolute magnetization: 11.2365 μB (∫|ρ↑−ρ↓|, with the PAW one-centre terms)
E sigma→0 (E₀):  -87241.870234 eV

Our DFT code, spin-polarised r²SCAN+U with U in eV of Mn 4.97, Pd 3.07, V 5.68, polymorph S144, seeded moments: nominal charges (some lines and columns)
Crystal: 54 atoms, lattice volume = 793.348 Å³
Starting moments: Σ|m| = 17.1 μB on 6 of 54 sites
SCF iter   1: dr2=9.00e2  M=6.152 μB ∫|m|=6.510 μB
SCF iter   2: dr2=7.42e1  M=10.148 μB ∫|m|=11.503 μB
SCF iter  16: F=-87237.859727 eV  dr2=6.32e-1  M=15.658 μB ∫|m|=18.386 μB
SCF iter  31: F=-87238.378949 eV  dr2=2.11e-5  M=16.000 μB ∫|m|=18.692 μB
SCF converged after 31 iterations
Magnetization: 16.0000 μB (245.0000 up, 229.0000 down)
Absolute magnetization: 18.7034 μB (∫|ρ↑−ρ↓|, with the PAW one-centre terms)
E sigma→0 (E₀):  -87238.378949 eV

Our DFT code, spin-polarised r²SCAN+U with U in eV of Mn 4.97, Pd 3.07, V 5.68, polymorph S144, seeded moments: last state (some lines and columns)
Crystal: 54 atoms, lattice volume = 793.348 Å³
Starting moments: Σ|m| = 9.76 μB on 4 of 54 sites
SCF iter   1: dr2=1.05e3  M=2.644 μB ∫|m|=4.449 μB
SCF iter   2: dr2=1.06e2  M=7.799 μB ∫|m|=9.498 μB
SCF iter   9: dr2=2.80e-2  M=10.000 μB ∫|m|=11.151 μB
SCF iter  16: F=-87241.870335 eV  dr2=1.62e-5  M=10.000 μB ∫|m|=11.213 μB
SCF converged after 16 iterations
Magnetization: 10.0000 μB (242.0000 up, 232.0000 down)
Absolute magnetization: 11.2416 μB (∫|ρ↑−ρ↓|, with the PAW one-centre terms)
E sigma→0 (E₀):  -87241.870335 eV

Our DFT code, spin-polarised r²SCAN+U with U in eV of Mn 5.25, Pd 3.47, V 5.7, polymorph S160, seeded moments: free atoms (some lines and columns)
Crystal: 27 atoms, lattice volume = 359.819 Å³
Starting moments: Σ|m| = 9.86 μB on 4 of 27 sites
SCF iter   1: F=-43316.429348 eV  dr2=3.45e2  M=4.698 μB ∫|m|=6.334 μB
SCF iter   2: F=-43592.272025 eV  dr2=3.53e1  M=5.000 μB ∫|m|=6.241 μB
SCF iter  12: F=-43620.345712 eV  dr2=1.61e-3  M=5.000 μB ∫|m|=5.438 μB
SCF iter  22: F=-43620.347738 eV  dr2=4.50e-6  M=5.000 μB ∫|m|=5.424 μB
SCF converged after 22 iterations
Magnetization: 5.0000 μB (121.0000 up, 116.0000 down)
Absolute magnetization: 5.4338 μB (∫|ρ↑−ρ↓|, with the PAW one-centre terms)
E sigma→0 (E₀):  -43620.347738 eV

Our DFT code, spin-polarised r²SCAN+U with U in eV of Mn 5.25, Pd 3.47, V 5.7, polymorph S160, seeded moments: nominal charges (some lines and columns)
Crystal: 27 atoms, lattice volume = 359.819 Å³
Starting moments: Σ|m| = 8.55 μB on 3 of 27 sites
SCF iter   1: dr2=2.80e2  M=5.183 μB ∫|m|=6.057 μB
SCF iter   2: dr2=2.40e1  M=7.434 μB ∫|m|=7.682 μB
SCF iter  16: F=-43619.187837 eV  dr2=2.28e-1  M=9.000 μB ∫|m|=9.636 μB
SCF iter  30: F=-43619.382241 eV  dr2=3.23e-6  M=9.000 μB ∫|m|=9.691 μB
SCF converged after 30 iterations
Magnetization: 9.0000 μB (123.0000 up, 114.0000 down)
Absolute magnetization: 9.6972 μB (∫|ρ↑−ρ↓|, with the PAW one-centre terms)
E sigma→0 (E₀):  -43619.376247 eV

Our DFT code, spin-polarised r²SCAN+U with U in eV of Mn 5.25, Pd 3.47, V 5.7, polymorph S160, seeded moments: last state (some lines and columns)
Crystal: 27 atoms, lattice volume = 359.819 Å³
Starting moments: Σ|m| = 4.88 μB on 2 of 27 sites
SCF iter   1: dr2=4.02e2  M=3.675 μB ∫|m|=4.688 μB
SCF iter   2: dr2=5.19e1  M=4.005 μB ∫|m|=4.721 μB
SCF iter   9: dr2=1.23e-2  M=5.000 μB ∫|m|=5.414 μB
SCF iter  16: F=-43620.347836 eV  dr2=1.26e-5  M=5.000 μB ∫|m|=5.421 μB
SCF converged after 16 iterations
Magnetization: 5.0000 μB (121.0000 up, 116.0000 down)
Absolute magnetization: 5.4309 μB (∫|ρ↑−ρ↓|, with the PAW one-centre terms)
E sigma→0 (E₀):  -43620.347836 eV

Our DFT code, spin-polarised r²SCAN+U with U in eV of Mn 5.26, Pd 3.45, V 5.7, polymorph S165, seeded moments: free atoms (some lines and columns)
Crystal: 27 atoms, lattice volume = 360.156 Å³
Starting moments: Σ|m| = 9.86 μB on 4 of 27 sites
SCF iter   1: F=-43309.424357 eV  dr2=3.53e2  M=4.913 μB ∫|m|=6.264 μB
SCF iter   2: F=-43592.342685 eV  dr2=3.54e1  M=5.000 μB ∫|m|=6.234 μB
SCF iter  12: F=-43620.367121 eV  dr2=1.41e-3  M=5.000 μB ∫|m|=5.439 μB
SCF iter  22: F=-43620.370065 eV  dr2=5.04e-6  M=5.000 μB ∫|m|=5.421 μB
SCF converged after 22 iterations
Magnetization: 5.0000 μB (121.0000 up, 116.0000 down)
Absolute magnetization: 5.4314 μB (∫|ρ↑−ρ↓|, with the PAW one-centre terms)
E sigma→0 (E₀):  -43620.370065 eV

Our DFT code, spin-polarised r²SCAN+U with U in eV of Mn 5.26, Pd 3.45, V 5.7, polymorph S165, seeded moments: nominal charges (some lines and columns)
Crystal: 27 atoms, lattice volume = 360.156 Å³
Starting moments: Σ|m| = 8.55 μB on 3 of 27 sites
SCF iter   1: dr2=2.83e2  M=5.371 μB ∫|m|=5.992 μB
SCF iter   2: dr2=2.88e1  M=6.988 μB ∫|m|=7.379 μB
SCF iter  17: F=-43619.104691 eV  dr2=3.01e-1  M=5.393 μB ∫|m|=9.423 μB
SCF iter  33: F=-43619.364128 eV  dr2=9.25e-6  M=5.682 μB ∫|m|=9.532 μB
SCF converged after 33 iterations
Magnetization: 5.6821 μB (121.3410 up, 115.6590 down)
Absolute magnetization: 9.5347 μB (∫|ρ↑−ρ↓|, with the PAW one-centre terms)
E sigma→0 (E₀):  -43619.356268 eV

Our DFT code, spin-polarised r²SCAN+U with U in eV of Mn 5.26, Pd 3.45, V 5.7, polymorph S165, seeded moments: last state (some lines and columns)
Crystal: 27 atoms, lattice volume = 360.156 Å³
Starting moments: Σ|m| = 4.89 μB on 2 of 27 sites
SCF iter   1: dr2=4.09e2  M=3.583 μB ∫|m|=4.514 μB
SCF iter   2: dr2=5.23e1  M=4.009 μB ∫|m|=4.727 μB
SCF iter   9: dr2=1.20e-2  M=5.000 μB ∫|m|=5.414 μB
SCF iter  16: F=-43620.370069 eV  dr2=1.15e-5  M=5.000 μB ∫|m|=5.417 μB
SCF converged after 16 iterations
Magnetization: 5.0000 μB (121.0000 up, 116.0000 down)
Absolute magnetization: 5.4275 μB (∫|ρ↑−ρ↓|, with the PAW one-centre terms)
E sigma→0 (E₀):  -43620.370069 eV

Our DFT code, spin-polarised r²SCAN+U with U in eV of Mn 4.96, Pd 3.07, V 5.68, polymorph S168, seeded moments: free atoms (some lines and columns)
Crystal: 54 atoms, lattice volume = 785.712 Å³
Starting moments: Σ|m| = 19.83 μB on 8 of 54 sites
SCF iter   1: F=-86358.585574 eV  dr2=1.00e3  M=6.499 μB ∫|m|=8.784 μB
SCF iter   2: F=-87195.114542 eV  dr2=6.48e1  M=10.000 μB ∫|m|=12.447 μB
SCF iter  11: F=-87241.801404 eV  dr2=8.72e-3  M=10.000 μB ∫|m|=11.237 μB
SCF iter  21: F=-87241.807351 eV  dr2=1.87e-6  M=10.000 μB ∫|m|=11.210 μB
SCF converged after 21 iterations
Magnetization: 10.0000 μB (242.0000 up, 232.0000 down)
Absolute magnetization: 11.2368 μB (∫|ρ↑−ρ↓|, with the PAW one-centre terms)
E sigma→0 (E₀):  -87241.807351 eV

Our DFT code, spin-polarised r²SCAN+U with U in eV of Mn 4.96, Pd 3.07, V 5.68, polymorph S168, seeded moments: nominal charges (some lines and columns)
Crystal: 54 atoms, lattice volume = 785.712 Å³
Starting moments: Σ|m| = 17.1 μB on 6 of 54 sites
SCF iter   1: dr2=8.78e2  M=5.617 μB ∫|m|=6.070 μB
SCF iter   2: dr2=7.71e1  M=10.120 μB ∫|m|=11.537 μB
SCF iter  19: F=-87238.341312 eV  dr2=1.52e-3  M=17.988 μB ∫|m|=18.772 μB
SCF iter  36: F=-87238.365225 eV  dr2=4.45e-6  M=17.992 μB ∫|m|=18.789 μB
SCF converged after 36 iterations
Magnetization: 17.9920 μB (245.9960 up, 228.0040 down)
Absolute magnetization: 18.8044 μB (∫|ρ↑−ρ↓|, with the PAW one-centre terms)
E sigma→0 (E₀):  -87238.364844 eV

Our DFT code, spin-polarised r²SCAN+U with U in eV of Mn 4.96, Pd 3.07, V 5.68, polymorph S168, seeded moments: last state (some lines and columns)
Crystal: 54 atoms, lattice volume = 785.712 Å³
Starting moments: Σ|m| = 9.75 μB on 4 of 54 sites
SCF iter   1: dr2=1.06e3  M=2.139 μB ∫|m|=4.053 μB
SCF iter   2: dr2=9.65e1  M=8.092 μB ∫|m|=9.710 μB
SCF iter   9: dr2=1.83e-1  M=10.000 μB ∫|m|=11.192 μB
SCF iter  17: F=-87241.807147 eV  dr2=2.24e-6  M=10.000 μB ∫|m|=11.260 μB
SCF converged after 17 iterations
Magnetization: 10.0000 μB (242.0000 up, 232.0000 down)
Absolute magnetization: 11.2846 μB (∫|ρ↑−ρ↓|, with the PAW one-centre terms)
E sigma→0 (E₀):  -87241.807147 eV

Our DFT code, spin-polarised r²SCAN+U with U in eV of Mn 5.26, Pd 3.49, V 5.71, polymorph S169, seeded moments: free atoms (some lines and columns)
Crystal: 27 atoms, lattice volume = 359.731 Å³
Starting moments: Σ|m| = 9.86 μB on 4 of 27 sites
SCF iter   1: F=-43302.174511 eV  dr2=3.61e2  M=4.868 μB ∫|m|=6.282 μB
SCF iter   2: F=-43591.805798 eV  dr2=3.60e1  M=5.000 μB ∫|m|=6.227 μB
SCF iter  13: F=-43620.293326 eV  dr2=6.15e-4  M=5.000 μB ∫|m|=5.423 μB
SCF iter  24: F=-43620.298822 eV  dr2=1.77e-6  M=5.000 μB ∫|m|=5.432 μB
SCF converged after 24 iterations
Magnetization: 5.0000 μB (121.0000 up, 116.0000 down)
Absolute magnetization: 5.4416 μB (∫|ρ↑−ρ↓|, with the PAW one-centre terms)
E sigma→0 (E₀):  -43620.298822 eV

Our DFT code, spin-polarised r²SCAN+U with U in eV of Mn 5.26, Pd 3.49, V 5.71, polymorph S169, seeded moments: nominal charges (some lines and columns)
Crystal: 27 atoms, lattice volume = 359.731 Å³
Starting moments: Σ|m| = 8.55 μB on 3 of 27 sites
SCF iter   1: dr2=2.88e2  M=5.340 μB ∫|m|=6.079 μB
SCF iter   2: dr2=2.75e1  M=7.146 μB ∫|m|=7.488 μB
SCF iter  16: F=-43619.085379 eV  dr2=3.45e-1  M=9.000 μB ∫|m|=9.633 μB
SCF iter  30: F=-43619.364305 eV  dr2=8.73e-6  M=9.000 μB ∫|m|=9.703 μB
SCF converged after 30 iterations
Magnetization: 9.0000 μB (123.0000 up, 114.0000 down)
Absolute magnetization: 9.7101 μB (∫|ρ↑−ρ↓|, with the PAW one-centre terms)
E sigma→0 (E₀):  -43619.358509 eV

Our DFT code, spin-polarised r²SCAN+U with U in eV of Mn 5.26, Pd 3.49, V 5.71, polymorph S169, seeded moments: last state (some lines and columns)
Crystal: 27 atoms, lattice volume = 359.731 Å³
Starting moments: Σ|m| = 4.89 μB on 2 of 27 sites
SCF iter   1: dr2=4.46e2  M=3.437 μB ∫|m|=4.508 μB
SCF iter   2: dr2=5.48e1  M=4.001 μB ∫|m|=4.691 μB
SCF iter   9: dr2=1.30e-2  M=5.000 μB ∫|m|=5.420 μB
SCF iter  16: F=-43620.298761 eV  dr2=1.25e-5  M=5.000 μB ∫|m|=5.425 μB
SCF converged after 16 iterations
Magnetization: 5.0000 μB (121.0000 up, 116.0000 down)
Absolute magnetization: 5.4354 μB (∫|ρ↑−ρ↓|, with the PAW one-centre terms)
E sigma→0 (E₀):  -43620.298761 eV

Our DFT code, spin-polarised r²SCAN+U with U in eV of Mn 5.22, Pd 3.48, V 5.7, polymorph S220, seeded moments: free atoms (some lines and columns)
Crystal: 27 atoms, lattice volume = 364.859 Å³
Starting moments: Σ|m| = 9.86 μB on 4 of 27 sites
SCF iter   1: F=-43238.035468 eV  dr2=4.29e2  M=4.803 μB ∫|m|=5.894 μB
SCF iter   2: F=-43598.241036 eV  dr2=3.34e1  M=5.049 μB ∫|m|=6.441 μB
SCF iter  18: F=-43620.258842 eV  dr2=4.28e-3  M=5.000 μB ∫|m|=5.389 μB
SCF iter  35: F=-43620.289141 eV  dr2=3.81e-6  M=5.000 μB ∫|m|=5.410 μB
SCF converged after 35 iterations
Magnetization: 5.0000 μB (121.0000 up, 116.0000 down)
Absolute magnetization: 5.4205 μB (∫|ρ↑−ρ↓|, with the PAW one-centre terms)
E sigma→0 (E₀):  -43620.289141 eV

Our DFT code, spin-polarised r²SCAN+U with U in eV of Mn 5.22, Pd 3.48, V 5.7, polymorph S220, seeded moments: nominal charges (some lines and columns)
Crystal: 27 atoms, lattice volume = 364.859 Å³
Starting moments: Σ|m| = 8.55 μB on 3 of 27 sites
SCF iter   1: dr2=3.36e2  M=5.213 μB ∫|m|=6.008 μB
SCF iter   2: dr2=3.43e1  M=6.652 μB ∫|m|=7.105 μB
SCF iter  22: F=-43614.769783 eV  dr2=6.18e0  M=9.000 μB ∫|m|=10.112 μB
SCF iter  43: F=-43619.239971 eV  dr2=1.37e-5  M=9.000 μB ∫|m|=9.681 μB
SCF converged after 43 iterations
Magnetization: 9.0000 μB (123.0000 up, 114.0000 down)
Absolute magnetization: 9.6881 μB (∫|ρ↑−ρ↓|, with the PAW one-centre terms)
E sigma→0 (E₀):  -43619.233636 eV

Our DFT code, spin-polarised r²SCAN+U with U in eV of Mn 5.22, Pd 3.48, V 5.7, polymorph S220, seeded moments: last state (some lines and columns)
Crystal: 27 atoms, lattice volume = 364.859 Å³
Starting moments: Σ|m| = 4.89 μB on 2 of 27 sites
SCF iter   1: dr2=5.06e2  M=3.995 μB ∫|m|=4.442 μB
SCF iter   2: dr2=3.42e2  M=1.104 μB ∫|m|=2.186 μB
SCF iter  10: F=-43620.092623 eV  dr2=2.66e-1  M=5.000 μB ∫|m|=5.373 μB
SCF iter  19: F=-43620.289133 eV  dr2=1.81e-6  M=5.000 μB ∫|m|=5.412 μB
SCF converged after 19 iterations
Magnetization: 5.0000 μB (121.0000 up, 116.0000 down)
Absolute magnetization: 5.4219 μB (∫|ρ↑−ρ↓|, with the PAW one-centre terms)
E sigma→0 (E₀):  -43620.289133 eV

Our DFT code, spin-polarised r²SCAN+U with U in eV of Mn 5.25, Pd 3.5, V 5.7, polymorph S252, seeded moments: free atoms (some lines and columns)
Crystal: 27 atoms, lattice volume = 364.217 Å³
Starting moments: Σ|m| = 9.97 μB on 5 of 27 sites
SCF iter   1: F=-43245.839098 eV  dr2=4.20e2  M=4.802 μB ∫|m|=5.998 μB
SCF iter   2: F=-43598.836772 eV  dr2=3.25e1  M=5.062 μB ∫|m|=6.504 μB
SCF iter  18: F=-43620.205604 eV  dr2=8.32e-4  M=5.000 μB ∫|m|=5.385 μB
SCF iter  34: F=-43620.238691 eV  dr2=7.91e-6  M=5.000 μB ∫|m|=5.409 μB
SCF converged after 34 iterations
Magnetization: 5.0000 μB (121.0000 up, 116.0000 down)
Absolute magnetization: 5.4192 μB (∫|ρ↑−ρ↓|, with the PAW one-centre terms)
E sigma→0 (E₀):  -43620.238691 eV

Our DFT code, spin-polarised r²SCAN+U with U in eV of Mn 5.25, Pd 3.5, V 5.7, polymorph S252, seeded moments: nominal charges (some lines and columns)
Crystal: 27 atoms, lattice volume = 364.217 Å³
Starting moments: Σ|m| = 8.55 μB on 3 of 27 sites
SCF iter   1: dr2=3.23e2  M=5.234 μB ∫|m|=6.026 μB
SCF iter   2: dr2=3.37e1  M=6.659 μB ∫|m|=7.116 μB
SCF iter  12: F=-43607.414639 eV  dr2=1.28e1  M=9.000 μB ∫|m|=9.440 μB
SCF iter  22: F=-43619.555715 eV  dr2=4.64e-7  M=6.238 μB ∫|m|=7.965 μB
SCF converged after 22 iterations
Magnetization: 6.2383 μB (121.6192 up, 115.3808 down)
Absolute magnetization: 7.9820 μB (∫|ρ↑−ρ↓|, with the PAW one-centre terms)
E sigma→0 (E₀):  -43619.547324 eV

Our DFT code, spin-polarised r²SCAN+U with U in eV of Mn 5.25, Pd 3.5, V 5.7, polymorph S252, seeded moments: last state (some lines and columns)
Crystal: 27 atoms, lattice volume = 364.217 Å³
Starting moments: Σ|m| = 4.88 μB on 2 of 27 sites
SCF iter   1: dr2=4.90e2  M=4.114 μB ∫|m|=4.548 μB
SCF iter   2: dr2=3.36e2  M=1.111 μB ∫|m|=2.223 μB
SCF iter  10: F=-43620.043724 eV  dr2=2.60e-1  M=5.000 μB ∫|m|=5.372 μB
SCF iter  19: F=-43620.238707 eV  dr2=2.21e-6  M=5.000 μB ∫|m|=5.411 μB
SCF converged after 19 iterations
Magnetization: 5.0000 μB (121.0000 up, 116.0000 down)
Absolute magnetization: 5.4208 μB (∫|ρ↑−ρ↓|, with the PAW one-centre terms)
E sigma→0 (E₀):  -43620.238707 eV

Our DFT code, spin-polarised r²SCAN+U with U in eV of Mn 5.27, Pd 3.48, V 5.7, polymorph S364, seeded moments: free atoms (some lines and columns)
Crystal: 54 atoms, lattice volume = 744.055 Å³
Starting moments: Σ|m| = 20.06 μB on 9 of 54 sites
SCF iter   1: F=-86449.380676 eV  dr2=8.86e2  M=9.665 μB ∫|m|=12.125 μB
SCF iter   2: F=-87193.188799 eV  dr2=7.11e1  M=10.345 μB ∫|m|=13.300 μB
SCF iter  16: F=-87240.234623 eV  dr2=2.02e-3  M=10.000 μB ∫|m|=10.759 μB
SCF iter  30: F=-87240.330332 eV  dr2=6.67e-6  M=10.000 μB ∫|m|=10.823 μB
SCF converged after 30 iterations
Magnetization: 10.0000 μB (242.0000 up, 232.0000 down)
Absolute magnetization: 10.8429 μB (∫|ρ↑−ρ↓|, with the PAW one-centre terms)
E sigma→0 (E₀):  -87240.330332 eV

Our DFT code, spin-polarised r²SCAN+U with U in eV of Mn 5.27, Pd 3.48, V 5.7, polymorph S364, seeded moments: nominal charges (some lines and columns)
Crystal: 54 atoms, lattice volume = 744.055 Å³
Starting moments: Σ|m| = 17.1 μB on 6 of 54 sites
SCF iter   1: dr2=6.75e2  M=11.303 μB ∫|m|=11.959 μB
SCF iter   2: dr2=6.04e1  M=15.045 μB ∫|m|=15.075 μB
SCF iter  35: F=-87238.221672 eV  dr2=9.71e-5  M=14.988 μB ∫|m|=19.055 μB
SCF iter  69: F=-87238.223502 eV  dr2=2.58e-5  M=14.997 μB ∫|m|=19.066 μB
SCF converged after 69 iterations
Magnetization: 14.9969 μB (244.4984 up, 229.5016 down)
Absolute magnetization: 19.0792 μB (∫|ρ↑−ρ↓|, with the PAW one-centre terms)
E sigma→0 (E₀):  -87238.212722 eV

Our DFT code, spin-polarised r²SCAN+U with U in eV of Mn 5.27, Pd 3.48, V 5.7, polymorph S364, seeded moments: last state (some lines and columns)
Crystal: 54 atoms, lattice volume = 744.055 Å³
Starting moments: Σ|m| = 9.77 μB on 4 of 54 sites
SCF iter   1: dr2=9.98e2  M=8.477 μB ∫|m|=9.362 μB
SCF iter   2: dr2=1.13e2  M=8.001 μB ∫|m|=9.362 μB
SCF iter   9: dr2=2.85e-2  M=10.000 μB ∫|m|=10.798 μB
SCF iter  16: F=-87240.330672 eV  dr2=2.72e-5  M=10.000 μB ∫|m|=10.812 μB
SCF converged after 16 iterations
Magnetization: 10.0000 μB (242.0000 up, 232.0000 down)
Absolute magnetization: 10.8319 μB (∫|ρ↑−ρ↓|, with the PAW one-centre terms)
E sigma→0 (E₀):  -87240.330672 eV
